# Phonons of FeF3 in DFT: Fe5Pd4O2F14

Calculated with VASP (r²SCAN+rVV10) and phonopy.

## The displacements

| Run | Atom | Displacement (Å) | Energy above the undisplaced cell (meV) | Restoring force over displacement (eV/Å²) | Electronic steps |
| --- | --- | --- | --- | --- | --- |
| 1 | F 1 | 0.0000 −0.0107 0.0169 | 8.85 | 10.549 | 36 |
| 2 | F 1 | 0.0176 0.0051 −0.0080 | 9.77 | 14.975 | 33 |
| 3 | F 1 | 0.0044 0.0178 0.0080 | 7.88 | 4.728 | 36 |
| 4 | F 13 | 0.0000 −0.0107 0.0169 | 7.42 | 2.940 | 35 |
| 5 | F 13 | 0.0176 0.0051 −0.0080 | 7.88 | 4.820 | 44 |
| 6 | F 13 | 0.0044 0.0178 0.0080 | 9.68 | 14.562 | 33 |
| 7 | F 25 | 0.0000 −0.0107 0.0169 | 8.90 | 10.056 | 34 |
| 8 | F 25 | 0.0176 0.0051 −0.0080 | 7.71 | 4.717 | 34 |
| 9 | F 25 | 0.0044 0.0178 0.0080 | 7.69 | 4.646 | 35 |
| 10 | Fe 73 | 0.0000 −0.0107 0.0169 | 10.75 | 19.538 | 35 |
| 11 | Fe 73 | 0.0176 0.0051 −0.0080 | 10.74 | 19.381 | 34 |
| 12 | Fe 73 | 0.0044 0.0178 0.0080 | 10.63 | 19.153 | 37 |
| 13 | Fe 85 | 0.0000 −0.0107 0.0169 | 10.68 | 19.427 | 32 |
| 14 | Fe 85 | 0.0176 0.0051 −0.0080 | 10.64 | 19.113 | 37 |
| 15 | Fe 85 | 0.0044 0.0178 0.0080 | 10.64 | 19.056 | 34 |
| 16 | F 1 | 0.0000 0.0107 −0.0169 | 8.93 | 10.060 | 34 |
| 17 | F 1 | −0.0176 −0.0051 0.0080 | 9.76 | 14.525 | 33 |
| 18 | F 1 | −0.0044 −0.0178 −0.0080 | 7.72 | 4.750 | 36 |
| 19 | F 13 | 0.0000 0.0107 −0.0169 | 7.44 | 2.990 | 33 |
| 20 | F 13 | −0.0176 −0.0051 0.0080 | 7.71 | 4.596 | 39 |
| 21 | F 13 | −0.0044 −0.0178 −0.0080 | 9.69 | 14.918 | 51 |
| 22 | F 25 | 0.0000 0.0107 −0.0169 | 8.84 | 10.529 | 35 |
| 23 | F 25 | −0.0176 −0.0051 0.0080 | 7.87 | 4.781 | 37 |
| 24 | F 25 | −0.0044 −0.0178 −0.0080 | 7.90 | 4.730 | 35 |
| 25 | Fe 73 | 0.0000 0.0107 −0.0169 | 10.75 | 19.522 | 36 |
| 26 | Fe 73 | −0.0176 −0.0051 0.0080 | 10.76 | 19.388 | 35 |
| 27 | Fe 73 | −0.0044 −0.0178 −0.0080 | 10.65 | 19.166 | 38 |
| 28 | Fe 85 | 0.0000 0.0107 −0.0169 | 10.69 | 19.429 | 37 |
| 29 | Fe 85 | −0.0176 −0.0051 0.0080 | 10.64 | 19.102 | 37 |
| 30 | Fe 85 | −0.0044 −0.0178 −0.0080 | 10.64 | 19.060 | 35 |

Beyond their steps' own cost, the displaced supercells lie about 6.8 meV above the undisplaced one, or 0.071 meV/atom. The energies that are counted from it include that offset.

## The run that the report quotes

```
DAV:  29    -0.817414000806E+03    0.50577E-03   -0.27067E-04 33448   0.107E-01    0.565E-02
DAV:  30    -0.817413827682E+03    0.17312E-03   -0.72825E-05 32112   0.460E-02    0.230E-02
DAV:  31    -0.817413807756E+03    0.19926E-04   -0.45260E-06 14632   0.266E-02    0.429E-03
DAV:  32    -0.817413788347E+03    0.19409E-04   -0.32826E-06 12752   0.156E-02    0.905E-03
DAV:  33    -0.817413815638E+03   -0.27291E-04   -0.20826E-06 12592   0.217E-02    0.187E-03
DAV:  34    -0.817413824919E+03   -0.92805E-05   -0.14488E-06 12496   0.943E-03    0.187E-03
DAV:  35    -0.817413824480E+03    0.43825E-06   -0.88548E-07 12416   0.102E-02
   1 F= -.81741382E+03 E0= -.81741382E+03  d E =-.822642E-12  mag=   120.0000
```

```
  FREE ENERGIE OF THE ION-ELECTRON SYSTEM (eV)
  ---------------------------------------------------
  free  energy   TOTEN  =      -817.41382448 eV

  energy  without entropy=     -817.41382448  energy(sigma->0) =     -817.41382448
 POSITION                                       TOTAL-FORCE (eV/Angst)
 -----------------------------------------------------------------------------------
      8.31958      2.72106     -3.36951         0.003578     -0.005084      0.000639
      3.37429     -2.98927      5.61585         0.001485     -0.004867      0.000153
      8.31958     -0.13411      1.12317         0.007341     -0.002683     -0.002417
      3.37429     -0.13411      1.12317        -0.001888     -0.011144      0.000393
      3.37429      5.57622      5.61585         0.001718     -0.002981      0.002141
      8.31958      8.43139      1.12317         0.003576     -0.005975     -0.000167
      3.37429      2.72106     10.10853         0.002175     -0.005294      0.000176
      8.31958      5.57622      5.61585         0.006135     -0.004709     -0.002860
      5.84693      1.29347      5.61585         0.008445     -0.008737      0.004352
     10.79222      4.14864      1.12317        -0.106346      0.011418      0.064458
      5.84693      4.14864      1.12317         0.017810      0.004190     -0.013213
     10.79222      1.29347      5.61585         0.001076     -0.004694     -0.000357
     10.55994      9.99308      1.12317        -0.004758      0.000523      0.001608
      5.61465      4.28275     10.10853        -0.005191      0.000950      0.001693
     10.55994      7.13791      5.61585        -0.004697     -0.002285     -0.001076
      5.61465      7.13791      5.61585        -0.005590      0.005493      0.005557
      3.14200      2.85516      5.61585        -0.035185     -0.020930     -0.006711
      8.08729      5.71033      1.12317         0.000388     -0.003575     -0.000689
      3.14200     -0.00000     10.10853        -0.006642      0.000985     -0.000932
      8.08729      2.85516      5.61585        -0.002171      0.000752      0.001471
      5.61465     -1.42758      5.61585        -0.005047     -0.001793      0.001478
      0.66936     -1.42758      5.61585        -0.001474      0.018739      0.006974
      5.61465      1.42758      1.12317         0.000125     -0.009368     -0.012664
      0.66936      1.42758      1.12317        -0.005656     -0.000581      0.002820
      3.37429      8.69960      5.61585         0.002435      0.005815      0.002888
      8.31958      5.84444     10.10853         0.003075      0.004908      0.000941
      3.37429      5.84444     10.10853        -0.000288      0.008386     -0.001678
      8.31958      8.69960      5.61585         0.004148      0.003312      0.000370
      5.84693      4.41686      5.61585         0.005606      0.006530      0.002945
     10.79222      7.27202      1.12317        -0.002656      0.002751     -0.000881
      5.84693      7.27202      1.12317         0.003213      0.005032      0.000520
     10.79222      4.41686      5.61585        -0.000402      0.005915     -0.002935
      8.31958      0.13411      5.61585         0.005605      0.003242      0.002718
      3.37429      0.13411      5.61585        -0.012283      0.003105      0.003260
      8.31958      2.98927      1.12317         0.020020      0.003789      0.006506
      3.37429      2.98927      1.12317        -0.009751      0.015878     -0.015766
      4.04365      7.27202      7.86219        -0.004654      0.007527      0.002533
      8.98894     10.12718      3.36951        -0.000228      0.005883     -0.002532
      4.04365      4.41685     12.35486        -0.004174      0.005192      0.000528
      8.98894      7.27202      7.86219        -0.002599      0.004627      0.000046
      6.51629      2.98927      7.86219        -0.002605      0.005146      0.001012
      1.57100      2.98927      7.86219        -0.008309     -0.001051      0.000896
      6.51629      5.84444      3.36951         0.001161      0.007565     -0.002062
      1.57100      5.84444      3.36951        -0.004743      0.005310      0.000565
      8.98894      4.41686     -1.12317         0.002257      0.001514      0.004765
      4.04365     -1.29347      7.86219        -0.005328      0.005679      0.000135
      8.98894      1.56169      3.36951         0.011670      0.014585     -0.012974
      4.04365      1.56169      3.36951        -0.095944      0.022989      0.052007
      1.80329     -0.00000      3.36951        -0.024825     -0.020094     -0.008330
      6.74858      2.85516     -1.12317         0.007402      0.000781     -0.000485
      1.80329     -2.85517      7.86219         0.002969      0.001282     -0.002636
      6.74858     -0.00000      3.36951         0.009850     -0.003585     -0.002644
      6.74858      5.71033      7.86219         0.004941      0.000324     -0.000670
     11.69387      8.56549      3.36951         0.004070      0.005530      0.003431
      6.74858      8.56549      3.36951         0.005106     -0.002359     -0.003309
     11.69387      5.71033      7.86219         0.004444      0.000954     -0.000472
      9.22122      7.13791     -1.12317         0.004243     -0.001304     -0.000399
      4.27593      1.42758      7.86219         0.003820     -0.000051      0.001052
      9.22122      4.28275      3.36951         0.009562     -0.008858     -0.014532
      4.27593      4.28275      3.36951         0.007881      0.018964      0.005122
      8.98894      1.29347     -1.12317         0.001648     -0.004224      0.002935
      4.04365      1.29347     -1.12317        -0.004156     -0.004922     -0.002831
      8.98894     -1.56169      3.36951        -0.000792     -0.005760      0.000472
      4.04365     -1.56169      3.36951        -0.006476     -0.007969     -0.000896
      4.04365      4.14864      7.86219        -0.001759     -0.004779      0.002422
      8.98894      7.00380      3.36951        -0.000173     -0.007348     -0.000156
      4.04365      7.00380      3.36951        -0.004470     -0.002205     -0.002133
      8.98894      4.14864      7.86219        -0.001305     -0.005610      0.000339
      6.51629     -0.13411      7.86219         0.001449     -0.007162      0.002221
      1.57100     -0.13411      7.86219        -0.014047      0.005443     -0.016348
      6.51629      2.72106      3.36951         0.015632     -0.006565      0.005974
      1.57100      2.72106      3.36951        -0.015767     -0.008592      0.003646
      2.45503      1.42250      4.50068         0.339371      0.097226     -0.160548
      7.41793      4.28275     -0.00000        -0.027113      0.005259     -0.000132
      2.47264     -1.42758      8.98536         0.016530     -0.016471      0.017129
      7.41793      1.42758      4.49268        -0.027003      0.005151      0.000163
      4.94529     -2.85516      4.49268         0.000599      0.003184     -0.001479
      0.00000     -2.85516      4.49268        -0.006916     -0.016603     -0.007665
      4.94529      0.00000      0.00000         0.000202      0.009584      0.011696
      0.00000      0.00000      0.00000        -0.000034      0.000136     -0.003104
      9.89058      8.56549      0.00000         0.000454      0.002901     -0.001805
      4.94529      2.85516      8.98536        -0.000254      0.000011     -0.003599
      9.89058      5.71033      4.49268        -0.000031      0.009276      0.011722
      4.94529      5.71033      4.49268        -0.007240     -0.016766     -0.007658
      7.41793      1.42758     -2.24634        -0.006075     -0.002217     -0.001778
      2.47264     -4.28275      6.73902         0.005094     -0.002433      0.002867
      7.41793     -1.42758      2.24634        -0.007600      0.003171      0.003593
      2.47264     -1.42758      2.24634         0.020218     -0.008205     -0.016394
      2.47265      4.28275      6.73902         0.020446     -0.008852     -0.017144
      7.41794      7.13791      2.24634        -0.007753      0.003159      0.003317
      2.47265      1.42758     11.23169         0.005009     -0.002685      0.002548
      7.41794      4.28275      6.73902        -0.006141     -0.002422     -0.002271
      4.94529     -0.00000      6.73902         0.001863      0.009250     -0.010442
      9.89058      2.85516      2.24634        -0.050357     -0.057686      0.061951
      4.94529      2.85516      2.24634        -0.049417     -0.057175      0.060929
      9.89058      5.71033     -2.24634         0.002471      0.009336     -0.010303
 -----------------------------------------------------------------------------------
    total drift:                                0.005352      0.001343     -0.003684
```

## Frequencies at the wave vectors that the supercell holds, in THz

(−0.000, −0.333, 0.333): 1.84 1.90 3.97 4.44 4.65 4.80 5.23 5.35 5.57 6.44 6.83 7.59 7.91 8.35 9.47 11.50 12.11 12.19 12.73 13.39 13.85 14.02 17.76 18.37

(−0.250, 0.333, 0.417): 2.35 3.00 3.86 4.14 4.41 4.75 5.50 5.60 6.00 6.46 6.74 7.26 8.21 8.41 9.33 11.37 12.05 12.34 12.85 13.54 13.65 13.94 17.94 18.33

(0.500, −0.333, −0.167): 2.60 3.49 3.61 4.09 4.52 4.80 5.08 5.23 6.28 6.93 7.20 7.66 8.46 9.53 9.61 9.75 10.97 12.14 13.04 13.37 13.46 13.84 18.62 18.65

(−0.250, 0.000, −0.250): 2.99 3.22 3.84 4.11 4.22 4.69 5.66 5.79 6.09 6.46 6.81 7.14 8.39 8.57 9.25 11.36 11.71 12.07 13.02 13.51 13.58 13.89 18.24 18.55

(0.250, 0.333, −0.083): 3.10 3.34 3.62 3.98 4.72 4.82 4.97 5.20 6.52 6.54 7.21 7.37 8.52 8.74 9.42 10.26 11.93 12.13 13.12 13.35 13.62 13.70 18.29 18.44

(0.500, 0.000, 0.500): 3.34 3.35 3.81 3.85 4.63 4.63 5.33 5.34 6.76 6.76 7.45 7.46 9.30 9.32 9.77 9.80 10.82 10.82 13.37 13.37 13.51 13.51 18.86 18.86

Further known sources of error: the phonons' missing dipole–dipole term.
